# Thermal expansion and heat capacity: CsAlSnAs2, polymorph F2

The nominal charges in CsAlSnAs2 are Cs +1, Al +3, Sn +2 and As -3.

Thermal expansion and heat capacity of polymorph F2, from harmonic phonons in the learned potential
Polymorph F2 is an ensemble of orderings. The values are for ordering F2-5 (P-1, 40 atoms) and ordering F2-1 (P2_1/m, 20 atoms), which stand for 52% and 44% of its weight at 300 K, each for itself and for any uncalculated orderings that are assigned to it. Its values are their averages with those weights, scaled to add up to one, at every temperature, and a spread is their weighted standard deviation. Each is a periodic ordering, so disorder within a crystal isn't included.
| At 300 K | Value | Error bar | The bar covers | Spread among orderings |
| --- | --- | --- | --- | --- |
| Volume expansion, first order (10⁻⁶/K) | 40.1 | ±3.1 | supercell, mesh and strain; the two theories | 1.7 |
| Volume expansion, quasi-harmonic over volume (10⁻⁶/K) | 43.0 | ±2.9 | the two theories; the fit's range | 0.7 |
| Grüneisen parameter, αBV/Cv | 1.02 | ±0.08 | supercell, mesh and strain; the two theories | 0.04 |
| Cp (J/(K mol of atoms)) | 23.73 | ±0.04 | supercell, mesh and strain; the expansion's bar | 0.02 |
| Vibrational entropy (J/(K mol of atoms)) | 38.69 | ±0.08 | supercell, mesh and strain | 0.01 |
| Static bulk modulus (GPa) | 32.8 | ±0.2 | supercell, mesh and strain | 0.2 |
| Bulk modulus, quasi-harmonic over volume (GPa) | 30.6 | ±0.1 | the fit's range | 0.1 |
| Cp (J/(g K)) | 0.277 | ±0.001 | supercell, mesh and strain; the expansion's bar | 0.000 |
| Debye temperature of the hot limit, from the mean square frequency (K) | 345 | not calculated | nothing | 0 |

Linear expansion of ordering F2-5 at 300 K, to first order (10⁻⁶/K)
| Run | Along a | Along b | Along c | Least principal value | Middle | Greatest |
| --- | --- | --- | --- | --- | --- | --- |
| Main | 7.9 | 17.3 | 14.0 | 5.1 | 7.9 | 25.6 |
| Repeated with other settings | 7.5 | 18.6 | 13.9 | 5.4 | 7.5 | 26.4 |

Against temperature
| T (K) | Volume expansion, first order (10⁻⁶/K) | Volume expansion, quasi-harmonic over volume (10⁻⁶/K) | Cp, first order (J/(g K)) | Bulk modulus, quasi-harmonic over volume (GPa) |
| --- | --- | --- | --- | --- |
| 100 | 30.8 | 31.8 | 0.195 | 32.0 |
| 200 | 38.0 | 39.8 | 0.257 | 31.4 |
| 300 | 40.1 | 43.0 | 0.277 | 30.6 |
| 400 | 40.9 | 45.0 | 0.286 | 29.9 |
| 600 | 41.6 | 48.2 | 0.294 | 28.4 |
| 900 | 41.8 | 53.0 | 0.300 | 26.1 |

Sources of the error bar on the first-order volume expansion of ordering F2-5, added in quadrature
| Source | Arithmetic | Change (10⁻⁶/K) |
| --- | --- | --- |
| supercell, mesh and strain | 39.33 − 38.54 | 0.79 |
| the two theories | 42.34 − 38.54 | 3.80 |

Limits and warnings
Each error bar is the weighted mean of the orderings' own.
No bar covers anharmonicity beyond the quasi-harmonic level or the functional's error.
No separate long-range electric term is added to the phonons, so the splitting of longitudinal from transverse optical modes is missing at Γ and rough near it.
Values above room temperature assume that the phase survives.

Wall time and hardware
The relaxation and the phonons at rest, under strain and at each volume, with their tests, in the learned potential, for ordering F2-5 (40 atoms in the cell): 14 s on one H100 and 20 CPU cores, both shared with up to five other calculations.
The relaxation and the phonons at rest, under strain and at each volume, with their tests, in the learned potential, for ordering F2-1 (20 atoms in the cell): 8 s on one H100 and 20 CPU cores, both shared with up to five other calculations.
